# Phonons of S in DFT: CoSn4S2N2O12

Calculated with VASP (r²SCAN+rVV10) and phonopy.

## The displacements

| Run | Atom | Displacement (Å) | Energy above the undisplaced cell (meV) | Restoring force over displacement (eV/Å²) | Electronic steps |
| --- | --- | --- | --- | --- | --- |
| 1 | S 1 | 0.0000 −0.0200 0.0000 | 2.38 | 12.168 | 10 |
| 2 | S 1 | 0.0000 0.0093 0.0177 | 2.12 | 9.757 | 10 |
| 3 | S 1 | −0.0185 0.0076 0.0000 | 2.53 | 8.664 | 10 |
| 4 | S 25 | 0.0000 −0.0200 0.0000 | 1.25 | 4.269 | 10 |
| 5 | S 25 | 0.0000 0.0093 0.0177 | 0.93 | 7.989 | 10 |
| 6 | S 25 | −0.0185 0.0076 0.0000 | 1.51 | 11.450 | 10 |
| 7 | S 49 | 0.0000 −0.0200 0.0000 | 2.10 | 11.854 | 10 |
| 8 | S 49 | 0.0000 0.0093 0.0177 | 2.83 | 12.645 | 10 |
| 9 | S 49 | −0.0185 0.0076 0.0000 | 1.82 | 7.385 | 10 |
| 10 | S 73 | 0.0000 −0.0200 0.0000 | 2.09 | 8.909 | 10 |
| 11 | S 73 | 0.0000 0.0093 0.0177 | 2.42 | 11.144 | 10 |
| 12 | S 73 | −0.0185 0.0076 0.0000 | 1.60 | 10.245 | 10 |
| 13 | S 1 | 0.0000 0.0200 0.0000 | 2.72 | 13.331 | 10 |
| 14 | S 1 | 0.0000 −0.0093 −0.0177 | 1.76 | 9.645 | 10 |
| 15 | S 1 | 0.0185 −0.0076 0.0000 | 0.89 | 8.449 | 10 |
| 16 | S 25 | 0.0000 0.0200 0.0000 | 0.47 | 4.282 | 10 |
| 17 | S 25 | 0.0000 −0.0093 −0.0177 | 2.22 | 7.738 | 10 |
| 18 | S 25 | 0.0185 −0.0076 0.0000 | 3.15 | 11.824 | 10 |
| 19 | S 49 | 0.0000 0.0200 0.0000 | 2.75 | 12.375 | 10 |
| 20 | S 49 | 0.0000 −0.0093 −0.0177 | 2.10 | 11.997 | 10 |
| 21 | S 49 | 0.0185 −0.0076 0.0000 | 1.14 | 7.380 | 10 |
| 22 | S 73 | 0.0000 0.0200 0.0000 | 1.42 | 8.575 | 10 |
| 23 | S 73 | 0.0000 −0.0093 −0.0177 | 2.23 | 12.099 | 10 |
| 24 | S 73 | 0.0185 −0.0076 0.0000 | 2.55 | 10.491 | 10 |

## The run that the report quotes

```
DAV:   4    -0.751072503987E+03    0.43010E-02   -0.47557E-02   872   0.316E-01    0.315E-01
DAV:   5    -0.751072617688E+03   -0.11370E-03   -0.36137E-03  1008   0.864E-02    0.217E-01
DAV:   6    -0.751072632663E+03   -0.14975E-04   -0.36544E-04   904   0.301E-02    0.654E-02
DAV:   7    -0.751072681829E+03   -0.49166E-04   -0.11576E-04   880   0.169E-02    0.261E-02
DAV:   8    -0.751072674775E+03    0.70538E-05   -0.16162E-05   864   0.630E-03    0.820E-03
DAV:   9    -0.751072679388E+03   -0.46134E-05   -0.41969E-06   520   0.329E-03    0.389E-03
DAV:  10    -0.751072678583E+03    0.80587E-06   -0.12201E-06   496   0.201E-03
   1 F= -.75107268E+03 E0= -.75107268E+03  d E =-.483424E-12
```

```
  FREE ENERGIE OF THE ION-ELECTRON SYSTEM (eV)
  ---------------------------------------------------
  free  energy   TOTEN  =      -751.07267858 eV

  energy  without entropy=     -751.07267858  energy(sigma->0) =     -751.07267858
 POSITION                                       TOTAL-FORCE (eV/Angst)
 -----------------------------------------------------------------------------------
    -13.13341      2.19619      7.91059         0.023789     -0.271446     -0.030554
     -7.96177     -4.18386      7.91059         0.041903     -0.005024     -0.007310
     -2.79012      2.17619      7.91059         0.041971     -0.005013     -0.007494
    -13.13342      4.18386      4.27498         0.042069      0.005291      0.006186
     -7.96178     -2.17619      4.27498         0.041814      0.004771      0.007444
     -2.79013     -8.53624      4.27498         0.041808      0.004767      0.007435
    -12.72482      2.17619      4.27498        -0.041421     -0.004861      0.007569
     -7.55317     -4.18386      4.27498        -0.041751     -0.004549      0.007458
     -2.38153      2.17619      4.27498        -0.041773     -0.004709      0.007523
    -12.72481      4.18386      7.91059        -0.058347      0.222639     -0.020896
     -7.55316     -2.17619      7.91059        -0.041913      0.004929     -0.007408
     -2.38152      4.18386      7.91059        -0.042098      0.004850     -0.007425
    -10.13900      1.00383     10.36777        -0.042828      0.004981      0.006692
     -4.96735      7.36388     10.36777        -0.041878      0.005073      0.007448
    -15.31065      7.36388     10.36777        -0.041737      0.005501      0.007507
    -15.31064     -1.00383      1.81781        -0.041694     -0.004916     -0.007555
    -10.13899     -7.36388      1.81781        -0.041809     -0.004774     -0.007441
     -4.96734     -1.00383      1.81781        -0.041859     -0.004789     -0.007435
     -0.20430     -5.35622      1.81781         0.041731      0.004574     -0.007366
    -10.54759     -5.35622      1.81781         0.041871      0.004565     -0.007388
     -5.37594      1.00383      1.81781         0.041848      0.004635     -0.007494
    -10.54760     -1.00383     10.36777         0.042146     -0.005678      0.007397
     -5.37595      5.35622     10.36777         0.041920     -0.004837      0.007313
     -0.20431     -1.00383     10.36777         0.042493     -0.005695      0.006599
    -14.68006      1.80120      9.21387        -0.049861      0.041031      0.046957
     -9.50841      8.16125      9.21387        -0.035132      0.019670      0.026932
     -4.33676      1.80120      9.21387        -0.035271      0.019638      0.026977
    -14.68006      4.55884      2.97171        -0.035972     -0.019228     -0.027141
     -9.50841     -1.80121      2.97171        -0.035352     -0.019613     -0.027021
     -4.33677     -8.16126      2.97171        -0.035440     -0.019614     -0.027143
    -11.17818      1.80120      2.97171         0.035505      0.019368     -0.026929
     -6.00653     -4.55884      2.97171         0.035407      0.019401     -0.027122
     -0.83488      1.80120      2.97171         0.035404      0.019435     -0.026873
    -11.17817      4.55884      9.21387         0.081314     -0.006928      0.066013
     -6.00653     -1.80121      9.21387         0.035390     -0.019964      0.027012
     -0.83488      4.55884      9.21387         0.035698     -0.019651      0.026988
     -8.59236      1.37882      9.06449         0.035247     -0.019137     -0.027152
     -3.42071     -4.98123      9.06449         0.035373     -0.019476     -0.026863
    -13.76400      7.73887      9.06449         0.034963     -0.019042     -0.026598
    -13.76400     -1.37881      3.12108         0.035435      0.019763      0.026589
     -8.59235      4.98123      3.12108         0.035279      0.019683      0.026992
     -3.42070     -1.37881      3.12108         0.035424      0.019702      0.027153
     -1.75094     -4.98123      3.12108        -0.035467     -0.019326      0.027071
    -12.09423     -4.98123      3.12108        -0.035408     -0.019366      0.026931
     -6.92259      1.37882      3.12108        -0.035428     -0.019474      0.027162
    -12.09424     -1.37881      9.06449        -0.035043      0.022673     -0.027487
     -6.92259      4.98123      9.06449        -0.035478      0.019869     -0.026960
     -1.75094     -1.37881      9.06449        -0.036064      0.020165     -0.027001
    -13.87603      1.16501     10.99359         0.020126     -0.006292     -0.030008
     -8.70438      7.52506     10.99359         0.012544     -0.014554     -0.011084
     -3.53273      1.16501     10.99359         0.012676     -0.014458     -0.010863
     -3.53273     -7.52506      1.19198         0.012498      0.014729      0.010869
    -13.87603      5.19503      1.19198         0.012932      0.014406      0.010936
     -8.70438     -1.16501      1.19198         0.012653      0.014622      0.010761
    -11.98221      1.16501      1.19198        -0.012861     -0.014396      0.010717
     -6.81056     -5.19503      1.19198        -0.012545     -0.014360      0.010928
     -1.63892      1.16501      1.19198        -0.012656     -0.014100      0.010789
     -6.81056     -1.16501     10.99359        -0.012471      0.014489     -0.010907
     -1.63892      5.19503     10.99359        -0.012598      0.014534     -0.010781
    -11.98221      5.19503     10.99359        -0.011413      0.013213     -0.015180
     -9.39639      2.01501      7.28477        -0.011803      0.014140      0.010959
     -4.22474     -4.34504      7.28477        -0.012666      0.014418      0.010890
    -14.56803      8.37506      7.28477        -0.012539      0.014188      0.010863
    -14.56803     -2.01501      4.90081        -0.012099     -0.012805     -0.010189
     -9.39639      4.34504      4.90081        -0.012274     -0.014818     -0.010957
     -4.22474     -2.01501      4.90081        -0.012613     -0.014710     -0.010793
     -0.94691     -4.34504      4.90081         0.012430      0.014633     -0.011014
    -11.29020     -4.34504      4.90081         0.012062      0.013739     -0.010754
     -6.11855      2.01501      4.90081         0.012621      0.014376     -0.010952
    -11.29020     -2.01501      7.28477         0.012729     -0.014589      0.010721
     -6.11855      4.34504      7.28477         0.012474     -0.014499      0.010860
     -0.94691     -2.01501      7.28477         0.012630     -0.014280      0.011731
    -13.85468     -3.62706      0.13336        -0.024859      0.013204     -0.012983
     -8.68303      2.73299      0.13336        -0.018566      0.015836     -0.016947
     -3.51138     -3.62706      0.13336        -0.018576      0.015835     -0.016977
     -8.68303      3.62707     12.05221        -0.018295     -0.015595      0.016873
     -3.51139     -2.73298     12.05221        -0.018199     -0.015642      0.017159
    -13.85468      9.98711     12.05221        -0.018432     -0.015707      0.016983
    -12.00356      9.09304     12.05221         0.018697      0.016056      0.016862
     -6.83191      2.73299     12.05221         0.018508      0.015851      0.017012
     -1.66026     -3.62706     12.05221         0.018312      0.015752      0.016679
     -1.66026     -2.73298      0.13336         0.018705     -0.015804     -0.016939
    -12.00355     -2.73298      0.13336         0.018297     -0.014993     -0.021584
     -6.83191     -9.09303      0.13336         0.018702     -0.015749     -0.016926
     -9.41773      0.44704      5.95943         0.017986     -0.015735      0.017053
     -4.24609     -5.91301      5.95943         0.018560     -0.015805      0.016946
    -14.58938      6.80708      5.95943         0.017946     -0.015297      0.016428
    -14.58938     -0.44704      6.22615         0.019214      0.017536     -0.013531
     -9.41773      5.91301      6.22615         0.018485      0.015338     -0.016922
     -4.24608     -0.44704      6.22615         0.018455      0.015632     -0.016974
     -0.92556     -5.91301      6.22615        -0.018438     -0.016095     -0.017360
    -11.26885      6.80708      6.22615        -0.017899     -0.014682     -0.016743
     -6.09721      0.44704      6.22615        -0.018621     -0.015895     -0.016959
    -11.26886     -0.44704      5.95943        -0.019238      0.016614      0.018508
     -6.09721     -6.80709      5.95943        -0.018707      0.015700      0.016942
     -0.92556     -0.44704      5.95943        -0.018644      0.016156      0.016567
 -----------------------------------------------------------------------------------
    total drift:                               -0.000094      0.000092      0.000131
```

## Frequencies at the wave vectors that the supercell holds, in THz

(0.333, −0.333, 0.333): 0.83 0.90 1.15 1.16 1.17 1.26 1.31 1.35 1.38 1.45 1.53 1.56 1.72 1.74 1.74 1.77 1.79 1.90 1.96 2.02 2.02 2.05 2.30 2.39 2.41 2.53 2.62 2.62 2.63 2.71 2.72 2.87 4.27 4.34 4.51 4.56 4.56 4.57 4.73 4.79 5.60 5.70 5.71 5.81 5.86 5.93 5.98 6.08 6.52 6.56 6.67 6.73 7.07 7.08 7.11 7.17 7.26 7.36 7.54 7.56 7.61 7.70 7.72 7.74 11.06 11.09 11.10 11.10 11.97 11.98 12.01 12.01 12.10 12.10 12.12 12.17 13.76 13.79 13.81 13.83 13.84 13.86 13.87 13.87 14.00 14.00 14.01 14.02 14.09 14.09 14.16 14.18 14.27 14.28 14.32 14.34
